# A search for the full decomposition for F2-1: Na13Li5Cu4Ag2Cl24

Its self-consistent runs, the preliminary ones and those for corrections included. Energies and band edges depend on the cutoff and k-points, and different programs and functionals share no zero
| Program | Functional | Cutoff (eV) | Cell | Å³/atom | k-points | Energy (eV) | Pressure (GPa) | Largest force (eV/Å) |
| --- | --- | --- | --- | --- | --- | --- | --- | --- |
| VASP | r2scan+rvv10 (spin) | 500 | Ag1Cl1 | 21.444 | 10 | −25.80402 |  | 0.0000 |
| VASP | r2scan+rvv10 | 600 | Ag1Cl1 | 20.829 | 8 | −25.82017 | 0.029 | 0.0000 |
| VASP | r2scan+rvv10 | 600 | Ag1Cl1 | 20.829 | 29 | −25.83056 | 0.046 | 0.0000 |
| VASP | r2scan+rvv10 (spin) | 500 | Cl4Cu3 | 20.841 | 8 | −59.62369 |  | 0.0148 |
| VASP | r2scan+rvv10 | 600 | Cl4Cu3 | 20.210 | 12 | −59.58396 | −0.015 | 0.0041 |
| VASP | r2scan+rvv10 (spin) | 500 | Cl4Cu3 | 20.210 | 18 | −59.60930 |  | 0.0197 |
| VASP | r2scan+rvv10 | 500 | Cl4Cu3 | 20.210 | 18 | −59.59861 |  | 0.0186 |
| VASP | r2scan+rvv10 (spin) | 500 | Cl4Cu3 | 20.210 | 18 | −59.60930 |  | 0.0210 |
| VASP | r2scan+rvv10 (spin) | 500 | Cl4Cu3 | 20.210 | 21 | −59.60930 |  | 0.0203 |
| VASP | r2scan+rvv10 (spin) | 600 | Cl4Cu3 | 20.210 | 48 | −59.61347 | 0.206 | 0.0221 |
| VASP | r2scan+rvv10 (spin) | 500 | Li1Cl1 | 16.998 | 10 | −14.03082 |  | 0.0000 |
| VASP | r2scan+rvv10 | 600 | Li1Cl1 | 16.451 | 10 | −14.03993 | −0.006 | 0.0000 |
| VASP | r2scan+rvv10 | 600 | Li1Cl1 | 16.451 | 35 | −14.04104 | 0.012 | 0.0000 |
| VASP | r2scan+rvv10 (spin) | 500 | Na1Cl1 | 21.943 | 10 | −13.30872 |  | 0.0000 |
| VASP | r2scan+rvv10 | 600 | Na1Cl1 | 21.407 | 8 | −13.31157 | 0.001 | 0.0000 |
| VASP | r2scan+rvv10 | 600 | Na1Cl1 | 21.407 | 22 | −13.31332 | 0.087 | 0.0000 |
| VASP | r2scan+rvv10 (spin) | 500 | Li16Ag10 | 16.644 | 4 | −255.78472 |  | 0.0268 |
| VASP | r2scan+rvv10 | 600 | Li16Ag10 | 16.288 | 4 | −256.07213 | 0.004 | 0.0158 |
| VASP | r2scan+rvv10 (spin) | 500 | Li16Ag10 | 16.288 | 8 | −255.66949 |  | 0.0608 |
| VASP | r2scan+rvv10 | 500 | Li16Ag10 | 16.288 | 8 | −255.66948 |  | 0.0631 |
| VASP | r2scan+rvv10 | 600 | Li16Ag10 | 16.288 | 10 | −255.95654 | 0.004 | 0.0564 |
| VASP | r2scan+rvv10 (spin) | 500 | Li3Ag1 | 16.414 | 8 | −31.29044 |  | 0.0000 |
| VASP | r2scan+rvv10 | 600 | Li3Ag1 | 16.473 | 10 | −31.33049 | 0.012 | 0.0000 |
| VASP | r2scan+rvv10 | 600 | Li3Ag1 | 16.473 | 72 | −31.31293 | −0.032 | 0.0000 |
| VASP | r2scan+rvv10 (spin) | 500 | Cu6Li1 | 11.522 | 15 | −67.38644 |  | 0.0407 |
| VASP | r2scan+rvv10 | 600 | Cu6Li1 | 11.385 | 19 | −67.29642 | 0.007 | 0.0022 |
| VASP | r2scan+rvv10 (spin) | 500 | Cu6Li1 | 11.385 | 60 | −67.37368 |  | 0.0218 |
| VASP | r2scan+rvv10 | 500 | Cu6Li1 | 11.385 | 60 | −67.37368 |  | 0.0215 |
| VASP | r2scan+rvv10 | 600 | Cu6Li1 | 11.385 | 96 | −67.31966 | −0.244 | 0.0290 |
| VASP | r2scan+rvv10 (spin) | 500 | Na15Li1 | 36.665 | 6 | −53.13489 |  | 0.0160 |
| VASP | r2scan+rvv10 | 600 | Na15Li1 | 36.062 | 6 | −53.17689 | 0.000 | 0.0061 |
| VASP | r2scan+rvv10 | 600 | Na15Li1 | 36.062 | 18 | −53.06638 | 0.036 | 0.0107 |
| VASP | r2scan+rvv10 (spin) | 500 | Li6Ag4 | 16.221 | 11 | −100.52936 |  | 0.1131 |
| VASP | r2scan+rvv10 | 600 | Li6Ag4 | 15.980 | 18 | −100.65632 | 0.023 | 0.0045 |
| VASP | r2scan+rvv10 (spin) | 500 | Li6Ag4 | 15.980 | 42 | −100.55672 |  | 0.0578 |
| VASP | r2scan+rvv10 | 500 | Li6Ag4 | 15.980 | 42 | −100.55673 |  | 0.0535 |
| VASP | r2scan+rvv10 | 600 | Li6Ag4 | 15.980 | 62 | −100.67988 | −0.142 | 0.0527 |
| VASP | r2scan+rvv10 (spin) | 500 | Li8Ag3 | 16.665 | 12 | −89.71482 |  | 0.0616 |
| VASP | r2scan+rvv10 | 600 | Li8Ag3 | 16.405 | 18 | −89.90249 | −0.003 | 0.0209 |
| VASP | r2scan+rvv10 | 600 | Li8Ag3 | 16.405 | 82 | −89.85391 | −0.162 | 0.0873 |
| VASP | r2scan+rvv10 (spin) | 500 | Cu4Li1 | 11.551 | 18 | −46.25878 |  | 0.0447 |
| VASP | r2scan+rvv10 | 600 | Cu4Li1 | 11.388 | 28 | −46.22945 | −0.019 | 0.0035 |
| VASP | r2scan+rvv10 (spin) | 500 | Cu4Li1 | 11.388 | 60 | −46.24398 |  | 0.0311 |
| VASP | r2scan+rvv10 | 500 | Cu4Li1 | 11.388 | 60 | −46.24398 |  | 0.0301 |
| VASP | r2scan+rvv10 | 600 | Cu4Li1 | 11.388 | 112 | −46.21006 | 0.200 | 0.0234 |
| VASP | r2scan+rvv10 (spin) | 500 | Li4Ag2 | 16.653 | 15 | −54.38647 |  | 0.0924 |
| VASP | r2scan+rvv10 | 600 | Li4Ag2 | 16.328 | 24 | −54.46163 | 0.000 | 0.0064 |
| VASP | r2scan+rvv10 (spin) | 500 | Li4Ag2 | 16.328 | 52 | −54.41533 |  | 0.0297 |
| VASP | r2scan+rvv10 | 500 | Li4Ag2 | 16.328 | 52 | −54.41533 |  | 0.0271 |
| VASP | r2scan+rvv10 | 600 | Li4Ag2 | 16.328 | 92 | −54.46270 | −0.148 | 0.0319 |
| VASP | r2scan+rvv10 (spin) | 500 | Li3Cu13 | 11.547 | 12 | −148.78342 |  | 0.0950 |
| VASP | r2scan+rvv10 | 600 | Li3Cu13 | 11.429 | 12 | −149.18695 | 0.001 | 0.0124 |
| VASP | r2scan+rvv10 (spin) | 500 | Li3Cu13 | 11.429 | 36 | −149.23744 |  | 0.1001 |
| VASP | r2scan+rvv10 | 500 | Li3Cu13 | 11.429 | 36 | −149.23744 |  | 0.1010 |
| VASP | r2scan+rvv10 | 600 | Li3Cu13 | 11.429 | 55 | −149.15900 | −0.297 | 0.0648 |
| VASP | r2scan+rvv10 (spin) | 500 | Cu8Li3 | 11.730 | 19 | −96.55004 |  | 0.0966 |
| VASP | r2scan+rvv10 | 600 | Cu8Li3 | 11.633 | 42 | −96.47080 | −0.073 | 0.0100 |
| VASP | r2scan+rvv10 (spin) | 500 | Cu8Li3 | 11.633 | 101 | −96.48076 |  | 0.0277 |
| VASP | r2scan+rvv10 | 500 | Cu8Li3 | 11.633 | 101 | −96.48076 |  | 0.0271 |
| VASP | r2scan+rvv10 | 600 | Cu8Li3 | 11.633 | 190 | −96.45251 | −0.018 | 0.0260 |
